# A search for the first reaction for F2-1: Mn2Zn3Cu2Ni2Cl18

Its self-consistent runs, the preliminary ones and those for corrections included. Energies and band edges depend on the program, functional, cutoff and k-points
| Program | Functional | Cutoff (eV) | Cell | Å³/atom | k-points | Energy (eV) | Pressure (GPa) | Largest force (eV/Å) |
| --- | --- | --- | --- | --- | --- | --- | --- | --- |
| VASP | r2scan+rvv10 (spin) | 500 | Cu1Cl2 | 23.128 | 25 | −24.36504 |  | 0.0871 |
| VASP | r2scan+rvv10 (spin) | 600 | Cu1Cl2 | 21.178 | 25 | −24.38651 | 0.010 | 0.0034 |
| VASP | r2scan+rvv10 (spin) | 600 | Cu1Cl2 | 21.162 | 25 | −24.38641 | 0.023 | 0.0008 |
| VASP | r2scan+rvv10 (spin) | 600 | Cu1Cl2 | 21.162 | 138 | −24.38654 | 0.097 | 0.0012 |
| VASP | r2scan+rvv10 | 500 | Cu1Cl2 | 21.162 | 41 | −24.13632 |  | 0.0253 |
| VASP | r2scan+rvv10 (spin) | 500 | Cu1Cl2 | 21.162 | 41 | −24.38835 |  | 0.0020 |
| VASP | r2scan+rvv10 (spin) | 500 | Cu2Cl4 | 21.162 | 34 | −48.74661 |  | 0.0020 |
| VASP | r2scan+rvv10 (spin) | 500 | Cu2Cl4 | 21.162 | 25 | −48.77505 |  | 0.0049 |
| VASP | r2scan+rvv10 (spin) | 500 | Cu2Cl4 | 21.162 | 32 | −48.78575 |  | 0.0073 |
| VASP | r2scan+rvv10 (spin) | 500 | Cu1Cl2 | 21.162 | 60 | −24.38833 |  | 0.0021 |
| VASP | r2scan+rvv10 (spin) | 500 | Cu2Cl4 | 21.162 | 37 | −48.75330 |  | 0.0093 |
| VASP | r2scan+rvv10 (spin) | 500 | Cu1Cl2 | 21.162 | 46 | −24.38836 |  | 0.0016 |
| VASP | r2scan+rvv10 (spin) | 600 | Cu2Cl4 | 21.162 | 58 | −48.78255 | 0.056 | 0.0100 |
| VASP | r2scan+rvv10 (spin) | 500 | Mn1Cl2 | 24.195 | 10 | −32.47869 |  | 0.0380 |
| VASP | r2scan+rvv10 (spin) | 600 | Mn1Cl2 | 22.569 | 8 | −32.50898 | 0.082 | 0.0157 |
| VASP | r2scan+rvv10 (spin) | 600 | Mn1Cl2 | 22.554 | 8 | −32.50902 | −0.001 | 0.0007 |
| VASP | r2scan+rvv10 (spin) | 500 | Mn2Cl4 | 22.554 | 13 | −64.99448 |  | 0.0136 |
| VASP | r2scan+rvv10 (spin) | 500 | Mn1Cl2 | 22.554 | 10 | −32.49601 |  | 0.0039 |
| VASP | r2scan+rvv10 (spin) | 500 | Mn2Cl4 | 22.554 | 8 | −64.99305 |  | 0.0037 |
| VASP | r2scan+rvv10 (spin) | 500 | Mn1Cl2 | 22.554 | 16 | −32.49589 |  | 0.0043 |
| VASP | r2scan+rvv10 (spin) | 500 | Mn2Cl4 | 22.554 | 21 | −64.99572 |  | 0.0138 |
| VASP | r2scan+rvv10 (spin) | 500 | Mn1Cl2 | 22.554 | 20 | −32.49610 |  | 0.0046 |
| VASP | r2scan+rvv10 (spin) | 500 | Mn4Cl8 | 22.554 | 13 | −129.99319 |  | 0.0294 |
| VASP | r2scan+rvv10 (spin) | 600 | Mn1Cl2 | 22.554 | 40 | −32.50901 | 0.148 | 0.0009 |
| VASP | r2scan+rvv10 (spin) | 500 | Ni1Cl2 | 21.144 | 12 | −27.15628 |  | 0.0125 |
| VASP | r2scan+rvv10 (spin) | 600 | Ni1Cl2 | 19.672 | 8 | −27.21132 | −0.010 | 0.0004 |
| VASP | r2scan+rvv10 | 500 | Ni1Cl2 | 19.672 | 12 | −25.72773 |  | 0.2777 |
| VASP | r2scan+rvv10 (spin) | 500 | Ni1Cl2 | 19.672 | 12 | −27.17567 |  | 0.0002 |
| VASP | r2scan+rvv10 (spin) | 500 | Ni2Cl4 | 19.672 | 18 | −54.31034 |  | 0.0279 |
| VASP | r2scan+rvv10 (spin) | 500 | Ni1Cl2 | 19.672 | 14 | −27.17697 |  | 0.0002 |
| VASP | r2scan+rvv10 (spin) | 500 | Ni2Cl4 | 19.672 | 8 | −54.35532 |  | 0.0013 |
| VASP | r2scan+rvv10 (spin) | 500 | Ni1Cl2 | 19.672 | 16 | −27.17627 |  | 0.0001 |
| VASP | r2scan+rvv10 (spin) | 500 | Ni2Cl4 | 19.672 | 21 | −54.31431 |  | 0.0327 |
| VASP | r2scan+rvv10 (spin) | 500 | Ni1Cl2 | 19.672 | 20 | −27.17695 |  | 0.0000 |
| VASP | r2scan+rvv10 (spin) | 500 | Ni4Cl8 | 19.672 | 5 | −108.70873 |  | 0.0063 |
| VASP | r2scan+rvv10 (spin) | 500 | Ni1Cl2 | 19.672 | 17 | −27.17619 |  | 0.0001 |
| VASP | r2scan+rvv10 (spin) | 600 | Ni1Cl2 | 19.672 | 49 | −27.21200 | 0.078 | 0.0010 |
| VASP | r2scan+rvv10 (spin) | 500 | Zn2Cl4 | 25.103 | 9 | −48.35465 |  | 0.0383 |
| VASP | r2scan+rvv10 | 600 | Zn2Cl4 | 23.543 | 6 | −48.38713 | 0.011 | 0.0022 |
| VASP | r2scan+rvv10 | 600 | Zn2Cl4 | 23.543 | 24 | −48.38867 | 0.087 | 0.0029 |
| VASP | r2scan+rvv10 (spin) | 500 | Ni2Cl4 | 21.002 | 14 | −53.88133 |  | 0.4537 |
| VASP | r2scan+rvv10 (spin) | 600 | Ni2Cl4 | 19.612 | 13 | −54.42179 | 0.090 | 0.0096 |
| VASP | r2scan+rvv10 (spin) | 600 | Ni2Cl4 | 19.647 | 12 | −54.42086 | 0.012 | 0.0017 |
| VASP | r2scan+rvv10 | 500 | Ni2Cl4 | 19.647 | 15 | −51.39817 |  | 0.2495 |
| VASP | r2scan+rvv10 (spin) | 500 | Ni2Cl4 | 19.647 | 15 | −54.35224 |  | 0.0032 |
| VASP | r2scan+rvv10 (spin) | 500 | Ni2Cl4 | 19.647 | 15 | −54.31040 |  | 0.0292 |
| VASP | r2scan+rvv10 (spin) | 500 | Ni4Cl8 | 19.647 | 11 | −108.63902 |  | 0.0171 |
| VASP | r2scan+rvv10 (spin) | 500 | Ni2Cl4 | 19.647 | 18 | −54.35334 |  | 0.0021 |
| VASP | r2scan+rvv10 (spin) | 500 | Ni4Cl8 | 19.647 | 10 | −108.71392 |  | 0.0002 |
| VASP | r2scan+rvv10 (spin) | 500 | Ni2Cl4 | 19.647 | 18 | −54.35302 |  | 0.0032 |
| VASP | r2scan+rvv10 (spin) | 600 | Ni4Cl8 | 19.535 | 6 | −108.85327 | 0.022 | 0.0025 |
| VASP | r2scan+rvv10 (spin) | 600 | Ni2Cl4 | 19.647 | 52 | −54.42253 | 0.051 | 0.0028 |
| VASP | r2scan+rvv10 (spin) | 500 | Ni2Cl4 | 21.002 | 39 | −53.88188 |  | 0.4531 |
| VASP | r2scan+rvv10 (spin) | 500 | Ni2Cl4 | 21.002 | 39 | −53.84478 |  | 0.4427 |
| VASP | r2scan+rvv10 (spin) | 500 | Ni4Cl8 | 21.002 | 21 | −107.77174 |  | 0.4533 |
| VASP | r2scan+rvv10 (spin) | 500 | Ni2Cl4 | 21.002 | 39 | −53.88163 |  | 0.4532 |
| VASP | r2scan+rvv10 (spin) | 500 | Zn12Cl24 | 26.457 | 4 | −289.82861 |  | 0.0721 |
| VASP | r2scan+rvv10 | 600 | Zn12Cl24 | 23.896 | 3 | −290.23111 | 0.047 | 0.0148 |
| VASP | r2scan+rvv10 | 600 | Zn12Cl24 | 23.896 | 11 | −290.23550 | 0.094 | 0.0148 |
| VASP | r2scan+rvv10 (spin) | 500 | Mn2Ni1Cl6 | 24.417 | 12 | −91.94048 |  | 0.0284 |
| VASP | r2scan+rvv10 (spin) | 600 | Mn2Ni1Cl6 | 21.600 | 9 | −92.13136 | 0.018 | 0.0111 |
| VASP | r2scan+rvv10 (spin) | 600 | Mn2Ni1Cl6 | 21.564 | 9 | −92.13244 | 0.001 | 0.0052 |
| VASP | r2scan+rvv10 (spin) | 500 | Mn2Ni1Cl6 | 21.564 | 9 | −92.07556 |  | 0.0645 |
| VASP | r2scan+rvv10 (spin) | 500 | Mn2Ni1Cl6 | 21.564 | 9 | −92.06991 |  | 0.0104 |
| VASP | r2scan+rvv10 (spin) | 500 | Mn2Ni1Cl6 | 21.564 | 9 | −92.06835 |  | 0.0238 |
| VASP | r2scan+rvv10 (spin) | 500 | Mn4Ni2Cl12 | 21.564 | 10 | −184.13516 |  | 0.0353 |
| VASP | r2scan+rvv10 (spin) | 500 | Mn2Ni1Cl6 | 21.564 | 13 | −92.07008 |  | 0.0103 |
| VASP | r2scan+rvv10 (spin) | 600 | Mn2Ni1Cl6 | 21.564 | 36 | −92.13940 | 0.052 | 0.0523 |
| VASP | r2scan+rvv10 (spin) | 500 | Mn2Ni1Cl6 | 24.417 | 20 | −91.94127 |  | 0.0288 |
| VASP | r2scan+rvv10 (spin) | 500 | Mn2Ni1Cl6 | 24.417 | 20 | −91.94570 |  | 0.0640 |
| VASP | r2scan+rvv10 (spin) | 500 | Mn2Ni1Cl6 | 24.417 | 20 | −91.93952 |  | 0.0366 |
| VASP | r2scan+rvv10 (spin) | 500 | In2P6 | 20.422 | 8 | −98.84855 |  | 0.1551 |
| VASP | r2scan+rvv10 | 600 | In2P6 | 20.115 | 12 | −98.85451 | 0.004 | 0.0146 |
| VASP | r2scan+rvv10 | 600 | In2P6 | 20.115 | 43 | −98.89200 | −0.147 | 0.0303 |
| VASP | r2scan+rvv10 (spin) | 500 | In1P1 | 25.702 | 10 | −31.77505 |  | 0.0000 |
| VASP | r2scan+rvv10 | 600 | In1P1 | 25.498 | 10 | −31.77584 | −0.017 | 0.0000 |
| VASP | r2scan+rvv10 | 600 | In1P1 | 25.498 | 20 | −31.80353 | −0.022 | 0.0000 |
| VASP | r2scan+rvv10 (spin) | 500 | In2P2 | 25.713 | 10 | −63.55590 |  | 0.0215 |
| VASP | r2scan+rvv10 | 600 | In2P2 | 25.526 | 8 | −63.48543 | −0.017 | 0.0019 |
| VASP | r2scan+rvv10 | 600 | In2P2 | 25.526 | 24 | −63.59063 | −0.102 | 0.0182 |
| VASP | r2scan+rvv10 (spin) | 500 | In1P1 | 20.687 | 10 | −31.31084 |  | 0.0000 |
| VASP | r2scan+rvv10 | 600 | In1P1 | 20.554 | 22 | −31.34427 | −0.018 | 0.0000 |
| VASP | r2scan+rvv10 | 600 | In1P1 | 20.554 | 104 | −31.33433 | −0.075 | 0.0000 |
| VASP | r2scan+rvv10 (spin) | 500 | In2Cl6 | 28.165 | 10 | −90.39908 |  | 0.0196 |
| VASP | r2scan+rvv10 | 600 | In2Cl6 | 26.294 | 7 | −90.45019 | −0.012 | 0.0023 |
| VASP | r2scan+rvv10 | 600 | In2Cl6 | 26.294 | 33 | −90.45184 | 0.079 | 0.0038 |
| VASP | r2scan+rvv10 (spin) | 500 | P1Cu2 | 13.477 | 10 | −30.36265 |  | 0.0000 |
| VASP | r2scan+rvv10 | 600 | P1Cu2 | 13.272 | 16 | −30.34318 | 0.131 | 0.0000 |
| VASP | r2scan+rvv10 (spin) | 500 | P1Cu2 | 13.272 | 29 | −30.33435 |  | 0.0000 |
| VASP | r2scan+rvv10 | 500 | P1Cu2 | 13.272 | 29 | −30.33435 |  | 0.0000 |
| VASP | r2scan+rvv10 | 600 | P1Cu2 | 13.272 | 104 | −30.33732 | 0.234 | 0.0000 |
| VASP | r2scan+rvv10 (spin) | 500 | Cu4P8 | 15.946 | 11 | −115.17676 |  | 0.1696 |
| VASP | r2scan+rvv10 | 600 | Cu4P8 | 15.788 | 10 | −115.19845 | 0.018 | 0.0043 |
| VASP | r2scan+rvv10 | 600 | Cu4P8 | 15.788 | 39 | −115.17992 | 0.009 | 0.0275 |
| VASP | r2scan+rvv10 (spin) | 500 | Ni4P8 | 13.402 | 6 | −125.74366 |  | 0.0917 |
| VASP | r2scan+rvv10 | 600 | Ni4P8 | 13.312 | 6 | −125.88958 | 0.067 | 0.0115 |
| VASP | r2scan+rvv10 | 600 | Ni4P8 | 13.312 | 15 | −125.79703 | 0.090 | 0.0297 |
